# Phonons of Fe in DFT: Fe2CN2O

Calculated with VASP (r²SCAN+rVV10) and phonopy.

## The displacements

| Run | Atom | Displacement (Å) | Energy above the undisplaced cell (meV) | Restoring force over displacement (eV/Å²) | Electronic steps |
| --- | --- | --- | --- | --- | --- |
| 1 | Fe 1 | −0.0115 0.0115 0.0115 | 2.07 | 10.370 | 30 |
| 2 | Fe 1 | 0.0115 −0.0115 −0.0115 | 2.08 | 10.424 | 34 |

## The run that the report quotes

```
DAV:  28    -0.411643151517E+03    0.28247E-05   -0.63304E-07 12304   0.162E-02    0.173E-02
DAV:  29    -0.411643124895E+03    0.26622E-04   -0.52767E-07 12280   0.161E-02    0.383E-03
DAV:  30    -0.411643118528E+03    0.63668E-05   -0.48184E-07 12208   0.138E-02    0.283E-03
DAV:  31    -0.411643122262E+03   -0.37334E-05   -0.46650E-07 12208   0.938E-03    0.245E-03
DAV:  32    -0.411643120833E+03    0.14287E-05   -0.40469E-07 12208   0.109E-02    0.140E-03
DAV:  33    -0.411643116917E+03    0.39157E-05   -0.35173E-07 12208   0.818E-03    0.136E-03
DAV:  34    -0.411643116964E+03   -0.46828E-07   -0.31562E-07 12208   0.952E-03
   1 F= -.41164312E+03 E0= -.41159646E+03  d E =-.933057E-01  mag=    71.6855
```

```
  FREE ENERGIE OF THE ION-ELECTRON SYSTEM (eV)
  ---------------------------------------------------
  free  energy   TOTEN  =      -411.64311696 eV

  energy  without entropy=     -411.54981130  energy(sigma->0) =     -411.59646413
 POSITION                                       TOTAL-FORCE (eV/Angst)
 -----------------------------------------------------------------------------------
     -4.26269      4.26269      4.26269        -0.120370      0.120370      0.120370
     -1.42475      1.42475      1.42475         0.032276     -0.032276     -0.032276
     -2.84949      2.84949      2.84949         0.034640     -0.034640     -0.034640
      1.42475     -1.42475      1.42475         0.012612     -0.012612      0.009887
      0.00000     -0.00000      2.84949         0.000338     -0.000338     -0.004706
     -1.42474      1.42474      4.27424         0.001699     -0.001699      0.000361
      2.84949     -2.84949      2.84949         0.011500     -0.011500      0.008391
      1.42474     -1.42474      4.27424         0.001927     -0.001927     -0.001317
      0.00000     -0.00000      5.69898        -0.000511      0.000511     -0.004194
      1.42475      1.42475     -1.42475         0.012612      0.009887     -0.012612
     -0.00000      2.84949      0.00000         0.000338     -0.004706     -0.000338
     -1.42474      4.27424      1.42474         0.001699      0.000361     -0.001699
      2.84949     -0.00000      0.00000         0.004194      0.000511      0.000511
      1.42475      1.42475      1.42475        -0.008391     -0.011500     -0.011500
      0.00000      2.84949      2.84949         0.001317     -0.001927     -0.001927
      4.27424     -1.42474      1.42474         0.000646     -0.001831     -0.000894
      2.84949      0.00000      2.84949         0.000894     -0.000646     -0.001831
      1.42475      1.42475      4.27423         0.001831     -0.000894     -0.000646
      2.84949      2.84949     -2.84949         0.011500      0.008391     -0.011500
      1.42474      4.27424     -1.42474         0.001927     -0.001317     -0.001927
     -0.00000      5.69898      0.00000        -0.000511     -0.004194      0.000511
      4.27424      1.42474     -1.42474         0.000646     -0.000894     -0.001831
      2.84949      2.84949      0.00000         0.000894     -0.001831     -0.000646
      1.42475      4.27423      1.42475         0.001831     -0.000646     -0.000894
      5.69898     -0.00000      0.00000         0.004706     -0.000338     -0.000338
      4.27423      1.42475      1.42475        -0.000361     -0.001699     -0.001699
      2.84949      2.84949      2.84949        -0.009887     -0.012612     -0.012612
 -----------------------------------------------------------------------------------
    total drift:                               -0.000307      0.000307      0.000307
```

## Frequencies at the wave vectors that the supercell holds, in THz

(−0.333, 0.000, 0.000): 3.82 5.92 7.94

(0.333, 0.333, 0.333): 5.15 7.88 7.88

(−0.333, 0.333, −0.333): 7.73 7.73 8.16
